# The linear electro-optic effect: Sr2HSN, polymorph S4

The nominal charges in Sr2HSN are Sr +2, H +1, S -2 and N -3.

The modes are from r²SCAN+rVV10, and the response to a field from r²SCAN, in our DFT code.

A field changes the inverse of ε∞ by r times the field, which is the linear electro-optic effect. In a field too fast for the crystal to change its shape, r has two parts. The electrons' is −4d/n⁴ along a principal axis, from the second-harmonic tensor d that was calculated with the piezoelectricity. In pm/V, with the light's pairs xx, yy, zz, yz, xz and xy as rows and the field along x, y and z as columns, it is:

```
 0.000   0.000   0.128
 0.000   0.000  -0.030
 0.000   0.000   1.599
 0.000  -0.031   0.000
 0.130   0.000   0.000
 0.000   0.000   0.000
```

The ions' part comes from modes that both carry a dipole p and have a Raman tensor R. A field E moves the mode by p·E/ω², which changes ε∞ by 4πR/V times that. The dipoles and tensors are those calculated for the infrared and Raman spectra. Each mode gives the following to r₄₂, the largest entry of the whole, and to its own largest entry, in pm/V:

| cm⁻¹ | Symmetry | Size of p (e/√amu) | Size of R (Å²/√amu) | To r₄₂ | Its largest |
| --- | --- | --- | --- | --- | --- |
| 70.9 | A1 | 0.0527 | 0.207 | 0.0000 | 0.2049 |
| 99.9 | B1 | 0.1166 | 0.061 | 0.0000 | 0.0489 |
| 105.7 | B2 | 0.0336 | 0.047 | 0.0097 | 0.0097 |
| 121.5 | A1 | 0.0094 | 0.175 | 0.0000 | 0.0099 |
| 152.2 | B2 | 0.0480 | 0.236 | -0.0338 | 0.0338 |
| 159.6 | A1 | 0.1004 | 0.266 | 0.0000 | 0.0746 |
| 171.9 | B2 | 0.1292 | 0.381 | -0.1150 | 0.1150 |
| 185.2 | B1 | 0.7793 | 0.405 | 0.0000 | 0.6354 |
| 196.8 | B2 | 0.9403 | 0.517 | -0.8686 | 0.8686 |
| 197.6 | A1 | 0.6993 | 0.263 | 0.0000 | 0.3275 |
| 219.5 | A1 | 0.3238 | 0.328 | 0.0000 | 0.1802 |
| 223.8 | B2 | 0.4254 | 0.454 | -0.2663 | 0.2663 |
| 249.4 | B1 | 0.8402 | 0.819 | 0.0000 | 0.7639 |
| 290.9 | A1 | 0.8354 | 1.280 | 0.0000 | 0.9445 |
| 317.6 | A1 | 0.2529 | 1.040 | 0.0000 | 0.2266 |
| 317.7 | B2 | 0.5322 | 0.269 | -0.0982 | 0.0982 |
| 355.9 | B2 | 0.0226 | 1.195 | 0.0148 | 0.0148 |
| 572.3 | B1 | 0.4941 | 0.275 | 0.0000 | 0.0286 |
| 626.6 | A1 | 0.1011 | 2.682 | 0.0000 | 0.0522 |
| 637.6 | B2 | 0.3391 | 1.569 | -0.0905 | 0.0905 |
| 3278.2 | A1 | 0.3603 | 13.587 | 0.0000 | 0.0430 |
| 3278.6 | B2 | 0.1431 | 7.894 | -0.0073 | 0.0073 |

Together with the electrons' part, the tensor at zero strain is:

```
 0.000   0.000  -0.840
 0.000   0.000   0.129
 0.000   0.000   0.376
 0.000  -1.486   0.000
-1.249   0.000   0.000
 0.000   0.000   0.000
```

So r₄₂ is -0.031 from the electrons plus -1.455 from the ions, or -1.486 pm/V. The bound on d gives an error of 0.107, an error of 0.502 Å² in each atom's Raman slopes 0.273, the tests of the frequencies 0.002 and the error of ε∞ 0.019, which is 0.294 in quadrature. A slow field also strains the crystal, which adds a part that isn't included. The light's frequency is taken as zero.

The error bars are numerical, and rounded up. They leave out the functional's own error, which is usually the larger, and all effects of temperature.
